# Thermal conductivity of the lattice: NaCr3Cl8O, polymorph S29

The nominal charges in NaCr3Cl8O are Na +1, Cr +3, Cl -1 and O -2.

Thermal conductivity of the lattice of polymorph S29, from three-phonon and isotope scattering in the learned potential (phono3py, relaxation times, with the terms between branches)
| T (K) | Mean over directions (W/(m K)) | Share from coherence between branches |
| --- | --- | --- |
| 100 | 6.34 | 2% |
| 200 | 3.05 | 8% |
| 300 | 2.14 | 14% |
| 600 | 1.28 | 29% |
| 900 | 1.00 | 39% |

At 300 K, in W/(m K)
| Mean | Error bar | Along a | Along b | Along c | Mean with 30 nm grains |
| --- | --- | --- | --- | --- | --- |
| 2.1 | ±1.0 | 3.29 | 0.984 | 2.10 | 1.41 |

Sources of the error bar of S29, added in quadrature
| Source | Arithmetic | Change (W/(m K)) |
| --- | --- | --- |
| Mesh, carried on to an endless one | (2.138 − 1.874)/(∛(216/108) − 1) | 1.016 |
| Range of the constants | 1.768 − 1.874 | −0.106 |

Diffusivity κ/C and effusivity √(κC) of S29, from the mean conductivity and the harmonic heat capacity
| T (K) | κ (W/(m K)) | C (MJ/(m³ K)) | Diffusivity (mm²/s) | Effusivity (W √s/(m² K)) |
| --- | --- | --- | --- | --- |
| 100 | 6.34 | 0.985 | 6.44 | 2500 |
| 300 | 2.14 | 1.77 | 1.20 | 1950 |
| 600 | 1.28 | 1.94 | 0.663 | 1580 |

The modes of S29 at 300 K, with medians weighted by the heat carried as particles
| Median frequency (THz) | Speed (km/s) | Lifetime (ps) | Mean free path (nm) |
| --- | --- | --- | --- |
| 1.5 | 2.37 | 6.6 | 16 |

Anharmonicity of S29
| T (K) | Width ÷ frequency, capped at 100%, mean by heat capacity | Heat capacity in overdamped modes | Anharmonic share of the rms force |
| --- | --- | --- | --- |
| 100 | 0.6% | 0.0% | 17% |
| 300 | 1.7% | 0.0% | 22% |
| 600 | 3.4% | 0.0% | 32% |

Limits and warnings
The bar is the mean's alone, and covers the mesh and the range of the third-order constants, but those constants weren't tested against DFT for S29. It doesn't cover the harmonic supercell's size, four-phonon scattering, the shift of frequencies with temperature or defects, which may matter more. The values along a, b and c understate the anisotropy: on the same mesh the principal values of S29 at 300 K are 0.620, 2.50 and 3.30 W/(m K).
In S29 a coarser mesh changes the value at 300 K by −12%, so it isn't converged to better than that.
The potential has no spins, so magnetic order, its heat capacity and its coupling to the lattice are left out.
For Na in S29 60% of the rms force isn't harmonic at 600 K, so that element's motion is rough from there.
No separate long-range electric term is added to the phonons, so the splitting of longitudinal from transverse optical modes is missing at Γ and rough near it.
The values are for a perfect crystal, and assume that the phase survives at each temperature.

Wall time and hardware
The test of anharmonicity, the third-order constants and phono3py's three runs, in the learned potential, for S29 (26 atoms in the cell): 650 s on one H100 and 20 CPU cores, both shared with up to five other calculations.


The mesh misses the longest sound waves, which its part of the bar doesn't cover. In other structures that left the conductivity
  too low as a rule, most of all when cold.

By direction the mesh's error is larger. At 300 K, the run with sampled wave vectors gives 3.41 ± 0.21, 1.12 ± 0.08 and 2.49 ±
  0.16 W/(m K) along a, b and c of S29, against 3.29, 0.984 and 2.10.